# An interface by DFT for Ti: Li20Zr2Ti

Its self-consistent runs, the preliminary ones and those for corrections included. Energies and band edges depend on the cutoff and k-points, and different programs and functionals share no zero
| Program | Functional | Cutoff (eV) | Cell | Å³/atom | k-points | Energy (eV) | Pressure (GPa) | Largest force (eV/Å) |
| --- | --- | --- | --- | --- | --- | --- | --- | --- |
| Our DFT code | r2scan | 500 | Ti2 | 17.165 | 30 | −5008.74403 | 1.030 | 0.0000 |
| Our DFT code | r2scan | 500 | Ti2 | 17.304 | 198 | −5008.74050 | −0.002 | 0.0000 |
| Our DFT code | r2scan | 500 | Ti2 | 17.305 | 448 | −5008.74034 | 0.001 | 0.0000 |
| Our DFT code | r2scan | 500 | Li1 | 20.532 | 29 | −205.11990 | 0.369 | 0.0000 |
| Our DFT code | r2scan | 500 | Li1 | 21.052 | 165 | −205.13232 | −0.018 | 0.0000 |
| Our DFT code | r2scan | 500 | Li1 | 21.027 | 165 | −205.13233 | −0.002 | 0.0000 |
| Our DFT code | r2scan | 500 | Li1 | 21.016 | 328 | −205.13403 | −0.000 | 0.0000 |
| Our DFT code | r2scan | 500 | Ti6 | 32.704 | 21 | −15024.16677 | −0.289 | 0.0153 |
| Our DFT code | r2scan | 500 | Ti6 | 32.704 | 40 | −15024.16759 | −0.295 | 0.0128 |
| Our DFT code | r2scan | 500 | Ti2 | 17.305 | 320 | −5008.73996 | 0.024 | 0.0000 |
| Our DFT code | r2scan | 500 | Li5 | 40.850 | 43 | −1025.11960 | 0.132 | 0.0048 |
| Our DFT code | r2scan | 500 | Li5 | 40.850 | 91 | −1025.13138 | 0.128 | 0.0183 |
| Our DFT code | r2scan | 500 | Li1 | 21.016 | 2314 | −205.13386 | −0.000 | 0.0000 |
| Our DFT code | r2scan | 500 | Li5 | 42.796 | 74 | −1025.11787 | −0.106 | 0.0009 |
| Our DFT code | r2scan | 500 | Ti36Li25 | 28.128 | 11 | −95275.58734 | −0.403 | 0.0292 |
| Our DFT code | r2scan | 500 | Ti36Li25 | 28.128 | 26 | −95275.58315 | −0.405 | 0.0277 |
| Our DFT code | r2scan | 500 | Ti36 | 47.661 | 26 | −90145.01025 | −0.203 | 0.0139 |
| Our DFT code | r2scan | 500 | Li25 | 68.631 | 26 | −5125.65096 | −0.068 | 0.0090 |
